# Fermi surface and conduction: Li20Zr2Ti, polymorph F3

Li20Zr2Ti is treated as an alloy, with no charges.

The Fermi surface of state F3-1, which stands for 97% of the polymorph at 300 K (VASP, r²SCAN without spin polarisation or U; no spin–orbit coupling; BoltzTraP2; directions are Cartesian; ± is the change on a mesh twice as coarse)
| Quantity at 300 K | Value |
| --- | --- |
| Bands that are partly filled | 23 |
| The widest one's width (eV) | 2.23 |
| States per eV and atom | 0.505 ± 0.003 |
| Mean σ/τ (10¹⁹ S/(m s)) | 21 ± 6 |
| Unscreened plasma energy along (0.00, 0.00, 1.00) (eV) | 1.5 ± 0.5 |
| Unscreened plasma energy along (−0.03, 1.00, 0.00) (eV) | 3.3 ± 0.7 |
| Unscreened plasma energy along (1.00, 0.03, 0.00) (eV) | 4.18 ± 0.29 |
| Root mean square speed (10⁶ m/s) | 0.40 |
| Resistivity times free path, for grains side by side (10⁻¹⁶ Ω m²) | 21.3 ± 3.0 |
| Seebeck coefficient with one time between collisions (μV/K) | +4.32 ± 0.14 |

Conditions
Two bands touch within 0.1 eV of the Fermi level. The Fourier series rounds that crossing, which tends to make the density of states too high and the speeds too low.

Wall time and hardware
VASP, r²SCAN, the density and the bands on the dense mesh, with their sums; 46 atoms; 11720 s on 60 CPUs (AMD EPYC)
